# A search for the first reaction for F3-15: ZnFeNiI6

Its self-consistent runs, the preliminary ones and those for corrections included. Energies and band edges depend on the cutoff and k-points, and different programs and functionals share no zero
| Program | Functional | Cutoff (eV) | Cell | Å³/atom | k-points | Energy (eV) | Pressure (GPa) | Largest force (eV/Å) |
| --- | --- | --- | --- | --- | --- | --- | --- | --- |
| VASP | r2scan+rvv10 (spin) | 500 | Fe2I4 | 43.465 | 6 | −129.61739 |  | 0.1242 |
| VASP | r2scan+rvv10 (spin) | 600 | Fe2I4 | 36.741 | 6 | −129.87530 | −0.025 | 0.0017 |
| VASP | r2scan+rvv10 (spin) | 600 | Fe2I4 | 36.615 | 6 | −129.87542 | 0.017 | 0.0024 |
| VASP | r2scan+rvv10 | 500 | Fe2I4 | 36.615 | 8 | −125.09241 |  | 1.5172 |
| VASP | r2scan+rvv10 (spin) | 500 | Fe2I4 | 36.615 | 8 | −129.78025 |  | 0.0238 |
| VASP | r2scan+rvv10 (spin) | 500 | Fe2I4 | 36.615 | 8 | −129.34293 |  | 0.2015 |
| VASP | r2scan+rvv10 (spin) | 500 | Fe4I8 | 36.615 | 8 | −259.59832 |  | 0.0259 |
| VASP | r2scan+rvv10 (spin) | 500 | Fe2I4 | 36.615 | 12 | −129.78137 |  | 0.0242 |
| VASP | r2scan+rvv10 (spin) | 500 | Fe4I8 | 36.615 | 10 | −258.79277 |  | 0.6674 |
| VASP | r2scan+rvv10 (spin) | 500 | Fe2I4 | 36.615 | 11 | −129.77487 |  | 0.0197 |
| VASP | r2scan+rvv10 (spin) | 500 | Fe4I8 | 36.615 | 6 | −259.57668 |  | 0.0182 |
| VASP | r2scan+rvv10 (spin) | 500 | Fe2I4 | 36.615 | 8 | −129.77435 |  | 0.0204 |
| VASP | r2scan+rvv10 (spin) | 600 | Fe4I8 | 36.615 | 21 | −259.84224 | −0.107 | 0.0173 |
| VASP | r2scan+rvv10 (spin) | 500 | Fe2I4 | 43.465 | 15 | −129.62694 |  | 0.1186 |
| VASP | r2scan+rvv10 (spin) | 500 | Fe2I4 | 43.465 | 15 | −129.21997 |  | 0.0647 |
| VASP | r2scan+rvv10 (spin) | 500 | Fe4I8 | 43.465 | 18 | −258.47339 |  | 0.6695 |
| VASP | r2scan+rvv10 (spin) | 500 | Fe2I4 | 43.465 | 17 | −129.62748 |  | 0.1183 |
| VASP | r2scan+rvv10 (spin) | 500 | Ni1I2 | 31.645 | 10 | −62.00723 |  | 0.0360 |
| VASP | r2scan+rvv10 (spin) | 600 | Ni1I2 | 30.283 | 8 | −62.02016 | −0.007 | 0.0027 |
| VASP | r2scan+rvv10 (spin) | 600 | Ni1I2 | 29.534 | 10 | −62.05691 | 0.017 | 0.0041 |
| VASP | r2scan+rvv10 (spin) | 600 | Ni1I2 | 29.534 | 35 | −62.05721 | 0.094 | 0.0042 |
| VASP | r2scan+rvv10 | 500 | Ni1I2 | 29.534 | 16 | −61.14193 |  | 0.2919 |
| VASP | r2scan+rvv10 (spin) | 500 | Ni1I2 | 29.534 | 16 | −62.02269 |  | 0.0076 |
| VASP | r2scan+rvv10 (spin) | 500 | Ni2I4 | 29.534 | 20 | −123.99535 |  | 0.0315 |
| VASP | r2scan+rvv10 (spin) | 500 | Ni2I4 | 29.534 | 10 | −124.07181 |  | 0.0056 |
| VASP | r2scan+rvv10 (spin) | 500 | Ni1I2 | 29.534 | 20 | −62.02519 |  | 0.0069 |
| VASP | r2scan+rvv10 (spin) | 500 | Ni2I4 | 29.534 | 21 | −124.01363 |  | 0.0403 |
| VASP | r2scan+rvv10 (spin) | 600 | Ni2I4 | 29.534 | 20 | −124.13534 | 0.014 | 0.0090 |
| VASP | r2scan+rvv10 (spin) | 500 | Zn16I32 | 40.875 | 3 | −946.56998 |  | 0.0246 |
| VASP | r2scan+rvv10 | 600 | Zn16I32 | 37.110 | 3 | −947.02758 | 0.010 | 0.0021 |
| VASP | r2scan+rvv10 | 600 | Zn16I32 | 37.110 | 5 | −947.13273 | −0.061 | 0.0105 |
| VASP | r2scan+rvv10 (spin) | 500 | Ag4I4 | 34.133 | 8 | −174.39023 |  | 0.0677 |
| VASP | r2scan+rvv10 | 600 | Ag4I4 | 32.154 | 4 | −174.52111 | 0.019 | 0.0137 |
| VASP | r2scan+rvv10 | 600 | Ag4I4 | 32.154 | 16 | −174.55672 | −0.106 | 0.0187 |
| VASP | r2scan+rvv10 (spin) | 500 | Fe1Ni3 | 10.813 | 10 | −52.76735 |  | 0.0000 |
| VASP | r2scan+rvv10 (spin) | 600 | Fe1Ni3 | 10.695 | 19 | −52.90986 | 0.024 | 0.0000 |
| VASP | r2scan+rvv10 | 500 | Fe1Ni3 | 10.695 | 35 | −50.69726 |  | 0.0000 |
| VASP | r2scan+rvv10 (spin) | 500 | Fe1Ni3 | 10.695 | 35 | −52.76641 |  | 0.0000 |
| VASP | r2scan+rvv10 (spin) | 500 | Fe2Ni6 | 10.695 | 20 | −104.38505 |  | 0.0000 |
| VASP | r2scan+rvv10 (spin) | 500 | Fe1Ni3 | 10.695 | 40 | −52.76762 |  | 0.0000 |
| VASP | r2scan+rvv10 (spin) | 500 | Fe2Ni6 | 10.695 | 56 | −104.63526 |  | 0.0000 |
| VASP | r2scan+rvv10 (spin) | 500 | Fe1Ni3 | 10.695 | 44 | −52.76499 |  | 0.0000 |
| VASP | r2scan+rvv10 (spin) | 500 | Fe2Ni6 | 10.695 | 58 | −104.51468 |  | 0.0000 |
| VASP | r2scan+rvv10 (spin) | 600 | Fe1Ni3 | 10.695 | 110 | −52.90648 | 0.430 | 0.0000 |
| VASP | r2scan+rvv10 (spin) | 500 | Fe1Ni1 | 11.141 | 30 | −27.74174 |  | 0.0000 |
| VASP | r2scan+rvv10 (spin) | 600 | Fe1Ni1 | 10.987 | 90 | −27.83966 | 0.121 | 0.0000 |
| VASP | r2scan+rvv10 | 500 | Fe1Ni1 | 10.987 | 168 | −26.35288 |  | 0.0000 |
| VASP | r2scan+rvv10 (spin) | 500 | Fe1Ni1 | 10.987 | 168 | −27.74136 |  | 0.0000 |
| VASP | r2scan+rvv10 (spin) | 500 | Fe2Ni2 | 10.987 | 100 | −54.21281 |  | 0.0000 |
| VASP | r2scan+rvv10 (spin) | 500 | Fe1Ni1 | 10.987 | 180 | −27.74056 |  | 0.0000 |
| VASP | r2scan+rvv10 (spin) | 500 | Fe2Ni2 | 10.987 | 105 | −54.93056 |  | 0.0000 |
| VASP | r2scan+rvv10 (spin) | 500 | Fe1Ni1 | 10.987 | 189 | −27.74036 |  | 0.0000 |
| VASP | r2scan+rvv10 (spin) | 500 | Fe2Ni2 | 10.987 | 180 | −54.83879 |  | 0.0000 |
| VASP | r2scan+rvv10 (spin) | 500 | Fe2Ni2 | 10.987 | 100 | −54.72227 |  | 0.0000 |
| VASP | r2scan+rvv10 (spin) | 500 | Fe1Ni1 | 10.987 | 195 | −27.74266 |  | 0.0000 |
| VASP | r2scan+rvv10 (spin) | 500 | Fe2Ni2 | 10.987 | 185 | −54.53595 |  | 0.0000 |
| VASP | r2scan+rvv10 (spin) | 500 | Fe1Ni1 | 10.987 | 205 | −27.74255 |  | 0.0000 |
| VASP | r2scan+rvv10 (spin) | 600 | Fe1Ni1 | 10.987 | 432 | −27.83192 | 0.427 | 0.0000 |
| VASP | r2scan+rvv10 (spin) | 500 | Zn2Ag4I8 | 36.475 | 6 | −292.67500 |  | 0.0363 |
| VASP | r2scan+rvv10 | 600 | Zn2Ag4I8 | 35.125 | 5 | −292.78993 | 0.015 | 0.0084 |
| VASP | r2scan+rvv10 | 600 | Zn2Ag4I8 | 35.125 | 16 | −292.85668 | −0.081 | 0.0192 |
| VASP | r2scan+rvv10 (spin) | 500 | Ni1I2 | 30.464 | 12 | −62.01388 |  | 0.0342 |
| VASP | r2scan+rvv10 (spin) | 600 | Ni1I2 | 29.990 | 7 | −62.04809 | 0.001 | 0.0044 |
| VASP | r2scan+rvv10 | 500 | Ni1I2 | 29.990 | 12 | −61.15229 |  | 0.3472 |
| VASP | r2scan+rvv10 (spin) | 500 | Ni1I2 | 29.990 | 12 | −62.01650 |  | 0.0013 |
| VASP | r2scan+rvv10 (spin) | 500 | Ni2I4 | 29.990 | 13 | −123.99461 |  | 0.0367 |
| VASP | r2scan+rvv10 (spin) | 500 | Ni1I2 | 29.990 | 14 | −62.02180 |  | 0.0001 |
| VASP | r2scan+rvv10 (spin) | 500 | Ni2I4 | 29.990 | 7 | −124.05847 |  | 0.0094 |
| VASP | r2scan+rvv10 (spin) | 500 | Ni2I4 | 29.990 | 16 | −123.99955 |  | 0.0408 |
| VASP | r2scan+rvv10 (spin) | 600 | Ni2I4 | 29.990 | 19 | −124.12655 | −0.175 | 0.0134 |
